# Searches of neighbouring compositions: Mn3Sn2SO9

DFT here is VASP in r²SCAN+rVV10. “The potential” is a learned interatomic potential.

The lowest states of the two searches for Mn5Sn4S2O16, in the potential:
group  atoms  Å³/atom  meV/atom
P1        54    12.59       0.0
P1        27    13.16       1.6
P1        27    14.41       1.8
P1        27    13.71       4.1
P1        54    12.67       5.0
P1        54    12.67       5.6
P1        54    12.57      62.2
P1        54    12.89      64.0
P1        54    12.64      64.7
P1        54    12.91      65.0
P1        54    12.63      65.1
P1        54    12.59      65.5

The lowest of them:
P1; a 8.246, b 8.351, c 10.433, α 80.1, β 78.8, γ 76.8
Mn 0.034 0.740 0.800
Mn 0.719 0.733 0.646
Mn 0.708 0.049 0.810
Mn 0.333 0.010 0.678
Mn 0.383 0.351 0.766
Mn 0.006 0.292 0.764
Mn 0.252 0.293 0.433
Mn 0.402 0.684 0.565
Mn 0.782 0.607 0.329
Mn 0.665 0.713 0.048
Sn 0.010 0.031 0.550
Sn 0.654 0.978 0.329
Sn 0.643 0.253 0.528
Sn 0.934 0.216 0.255
Sn 0.675 0.325 0.018
Sn 0.367 0.703 0.908
Sn 0.319 0.107 0.022
Sn 0.939 0.955 0.045
S 0.052 0.601 0.527
S 0.371 0.823 0.255
S 0.896 0.452 0.074
S 0.299 0.434 0.188
O 0.237 0.306 0.132
O 0.864 0.882 0.675
O 0.196 0.873 0.637
O 0.860 0.169 0.912
O 0.821 0.851 0.940
O 0.496 0.142 0.695
O 0.952 0.543 0.667
O 0.597 0.559 0.927
O 0.521 0.217 0.942
O 0.267 0.561 0.817
O 0.475 0.804 0.725
O 0.221 0.226 0.863
O 0.300 0.813 0.397
O 0.832 0.046 0.416
O 0.233 0.509 0.535
O 0.830 0.206 0.637
O 0.529 0.684 0.242
O 0.000 0.513 0.432
O 0.641 0.773 0.463
O 0.529 0.449 0.624
O 0.497 0.155 0.435
O 0.165 0.179 0.617
O 0.104 0.158 0.378
O 0.143 0.864 0.916
O 0.833 0.821 0.211
O 0.752 0.372 0.364
O 0.449 0.884 0.980
O 0.755 0.135 0.169
O 0.488 0.377 0.177
O 0.454 0.985 0.223
O 0.093 0.057 0.126
O 0.262 0.596 0.100
Mn has 4 to 6 S/O at 1.86–2.84 Å; Sn has 5 or 6 S/O at 1.99–2.50 Å; S–O contacts of 1.48–1.62 Å.

The lowest states of the two searches for Mn5Sn3S2O14, in the potential:
group  atoms  Å³/atom  meV/atom
P1        48    12.44       0.0
P1        48    12.34       3.9
P1        48    12.62       4.0
P1        24    13.69       4.5
P1        48    12.29       6.1
P1        24    13.82       6.4
P1        24    13.36       6.4
P1        48    12.63       6.8
P1        48    12.32       7.2
P1        48    12.15       7.7
P1        24    12.89      10.5
P1        48    12.66      12.9

The lowest of them:
P1; a 6.473, b 9.641, c 10.692, α 69.3, β 73.3, γ 81.5
Mn 0.145 0.305 0.034
Mn 0.169 0.820 0.161
Mn 0.673 0.824 0.178
Mn 0.673 0.709 0.513
Mn 0.928 0.858 0.691
Mn 0.634 0.311 0.046
Mn 0.551 0.690 0.900
Mn 0.897 0.453 0.759
Mn 0.387 0.401 0.601
Mn 0.121 0.715 0.441
Sn 0.819 0.043 0.352
Sn 0.432 0.044 0.621
Sn 0.024 0.086 0.865
Sn 0.939 0.275 0.535
Sn 0.311 0.047 0.341
Sn 0.529 0.079 0.882
S 0.013 0.630 0.004
S 0.725 0.482 0.435
S 0.430 0.527 0.222
S 0.255 0.657 0.707
O 0.448 0.228 0.979
O 0.869 0.713 0.908
O 0.597 0.925 0.770
O 0.083 0.156 0.236
O 0.452 0.698 0.729
O 0.929 0.475 0.075
O 0.233 0.990 0.984
O 0.722 0.148 0.499
O 0.883 0.653 0.636
O 0.868 0.847 0.308
O 0.805 0.184 0.740
O 0.953 0.702 0.117
O 0.349 0.649 0.557
O 0.520 0.939 0.479
O 0.942 0.268 0.925
O 0.465 0.687 0.105
O 0.142 0.965 0.737
O 0.607 0.144 0.227
O 0.660 0.481 0.896
O 0.379 0.433 0.148
O 0.753 0.980 0.987
O 0.234 0.177 0.473
O 0.219 0.493 0.787
O 0.364 0.870 0.274
O 0.353 0.187 0.734
O 0.221 0.566 0.317
O 0.078 0.395 0.609
O 0.039 0.929 0.475
Mn has 4 to 7 S/O at 1.83–2.89 Å; Sn has 5 or 6 S/O at 1.99–2.36 Å; S–O contacts of 1.49–1.60 Å.

The lowest states of the two searches for Mn4Sn3SO13, in the potential:
group  atoms  Å³/atom  meV/atom
P1        42    12.41       0.0
P1        42    12.16       2.7
P1        42    12.42       3.7
P1        42    12.37       4.1
P1        42    12.46       6.5
P1        42    12.40       6.9
P1        42    12.22      26.6
P1        42    12.32      26.7
P1        42    12.51      28.5
P1        21    12.54      28.5
P1        21    12.45      29.5
P1        21    12.29      32.1

The lowest of them:
P1; a 8.331, b 8.537, c 8.794, α 109.6, β 113.3, γ 95.7
Mn 0.864 0.137 0.309
Mn 0.284 0.582 0.144
Mn 0.438 0.640 0.740
Mn 0.143 0.880 0.715
Mn 0.696 0.398 0.802
Mn 0.570 0.376 0.281
Mn 0.681 0.673 0.143
Mn 0.136 0.195 0.136
Sn 0.580 0.071 0.878
Sn 0.424 0.966 0.138
Sn 0.338 0.109 0.476
Sn 0.867 0.841 0.864
Sn 0.340 0.338 0.844
Sn 0.628 0.870 0.492
S 0.964 0.447 0.709
S 0.038 0.552 0.350
O 0.300 0.076 0.693
O 0.360 0.864 0.307
O 0.569 0.622 0.322
O 0.741 0.671 0.915
O 0.884 0.891 0.659
O 0.411 0.188 0.313
O 0.675 0.929 0.298
O 0.408 0.879 0.884
O 0.408 0.369 0.651
O 0.290 0.315 0.038
O 0.091 0.089 0.317
O 0.584 0.819 0.688
O 0.612 0.150 0.147
O 0.073 0.336 0.648
O 0.187 0.660 0.535
O 0.910 0.423 0.350
O 0.126 0.464 0.240
O 0.771 0.364 0.576
O 0.013 0.623 0.729
O 0.988 0.450 0.887
O 0.143 0.938 0.986
O 0.398 0.598 0.963
O 0.950 0.670 0.279
O 0.844 0.073 0.001
O 0.598 0.107 0.646
O 0.608 0.337 0.967
Mn has 4 to 7 S/O at 1.95–2.70 Å; Sn has 5 to 7 O at 1.93–2.27 Å; S–O contacts of 1.45–1.49 Å.

The lowest states of the two searches for Mn4Sn2SO11, in the potential:
group  atoms  Å³/atom  meV/atom
P1        36    12.74       0.0
P1        18    12.47       0.5
P1        36    12.24       1.2
P1        36    11.97       1.6
P1        36    12.22       2.4
P1        36    12.29       2.8
P1        36    12.22       3.1
P1        36    13.34       3.9
P1        36    12.03       5.5
P1        18    12.84       6.8
P1        36    13.12       8.2
P1        36    13.35       8.5

The lowest of them:
P1; a 6.299, b 8.821, c 8.828, α 103.9, β 93.2, γ 104.1
Mn 0.681 0.697 0.785
Mn 0.091 0.337 0.225
Mn 0.989 0.701 0.399
Mn 0.322 0.256 0.869
Mn 0.792 0.113 0.685
Mn 0.362 0.614 0.032
Mn 0.648 0.346 0.333
Mn 0.728 0.973 0.290
Sn 0.132 0.903 0.084
Sn 0.611 0.029 0.986
Sn 0.290 0.109 0.468
Sn 0.847 0.458 0.983
S 0.034 0.517 0.647
S 0.486 0.668 0.422
O 0.874 0.411 0.721
O 0.966 0.670 0.657
O 0.256 0.546 0.718
O 0.999 0.432 0.476
O 0.693 0.787 0.410
O 0.549 0.565 0.514
O 0.328 0.754 0.487
O 0.392 0.564 0.262
O 0.820 0.890 0.039
O 0.440 0.877 0.126
O 0.121 0.372 0.000
O 0.851 0.501 0.219
O 0.135 0.146 0.650
O 0.315 0.239 0.316
O 0.584 0.524 0.913
O 0.657 0.228 0.892
O 0.599 0.109 0.486
O 0.075 0.920 0.318
O 0.292 0.054 0.968
O 0.065 0.667 0.991
O 0.650 0.917 0.769
O 0.775 0.174 0.196
Mn has 4 to 6 O at 2.00–2.46 Å; Sn has 4 to 6 O at 1.93–2.28 Å; S–O contacts of 1.44–1.50 Å.

The lowest states of the two searches for Mn6Sn3S2O16, in the potential:
group  atoms  Å³/atom  meV/atom
P1        54    13.15       0.0
P1        54    13.30       0.3
P1        54    13.05       0.8
P1        54    12.86       0.9
P1        54    13.07       1.6
P1        54    13.58       2.2
P1        54    13.38      10.6
P1        54    13.06      11.1
P1        54    13.07      12.0
P1        54    13.06      12.4
P1        54    13.19      12.8
P-1       54    13.31      13.0

The lowest of them:
P1; a 6.300, b 9.058, c 13.098, α 78.2, β 76.1, γ 85.8
Mn 0.461 0.622 0.081
Mn 0.292 0.363 0.287
Mn 0.742 0.866 0.134
Mn 0.872 0.116 0.301
Mn 0.701 0.360 0.452
Mn 0.512 0.668 0.412
Mn 0.928 0.625 0.580
Mn 0.748 0.363 0.780
Mn 0.220 0.864 0.628
Mn 0.441 0.142 0.739
Mn 0.321 0.358 0.963
Mn 0.052 0.714 0.927
Sn 0.038 0.701 0.323
Sn 0.878 0.509 0.180
Sn 0.765 0.266 0.072
Sn 0.542 0.715 0.811
Sn 0.336 0.505 0.686
Sn 0.190 0.312 0.537
S 0.298 0.968 0.009
S 0.362 0.026 0.354
S 0.738 0.954 0.542
S 0.950 0.064 0.810
O 0.265 0.114 0.040
O 0.467 0.898 0.307
O 0.903 0.340 0.304
O 0.392 0.457 0.401
O 0.094 0.881 0.040
O 0.522 0.140 0.353
O 0.585 0.404 0.165
O 0.760 0.682 0.263
O 0.848 0.558 0.455
O 0.174 0.569 0.203
O 0.216 0.113 0.287
O 0.456 0.874 0.066
O 0.797 0.666 0.059
O 0.023 0.379 0.068
O 0.239 0.975 0.462
O 0.710 0.871 0.461
O 0.822 0.103 0.488
O 0.151 0.051 0.717
O 0.371 0.336 0.809
O 0.234 0.690 0.767
O 0.527 0.971 0.619
O 0.795 0.074 0.161
O 0.047 0.428 0.671
O 0.347 0.595 0.954
O 0.664 0.317 0.943
O 0.637 0.566 0.696
O 0.775 0.138 0.750
O 0.887 0.863 0.605
O 0.289 0.665 0.558
O 0.465 0.327 0.599
O 0.883 0.905 0.858
O 0.380 0.981 0.893
Mn has 5 or 6 S/O at 2.02–2.90 Å; Sn has 3 to 6 O at 1.90–2.21 Å; S–O contacts of 1.45–1.55 Å.

The lowest states of the two searches for Mn5Sn3SO15, in the potential:
group  atoms  Å³/atom  meV/atom
P1        24    11.65       0.0
P1        24    11.72       1.7
P1        24    11.75       2.4
P1        24    11.78       3.9
P1        48    11.71       4.6
P1        48    11.66       4.8
P1        48    12.23      14.8
P1        48    12.22      18.7
P1        48    12.21      18.9
P1        48    12.47      19.3
P1        48    12.13      19.6
P1        48    12.22      22.8

The lowest of them:
P1; a 6.078, b 6.575, c 7.699, α 78.7, β 68.4, γ 81.5
Mn 0.254 0.295 0.272
Mn 0.680 0.906 0.911
Mn 0.926 0.613 0.572
Mn 0.754 0.107 0.433
Mn 0.381 0.409 0.816
Sn 0.158 0.817 0.133
Sn 0.197 0.965 0.696
Sn 0.550 0.620 0.382
S 0.787 0.375 0.967
O 0.965 0.875 0.958
O 0.723 0.574 0.860
O 0.388 0.116 0.453
O 0.096 0.093 0.233
O 0.755 0.402 0.158
O 0.390 0.978 0.862
O 0.828 0.780 0.351
O 0.487 0.808 0.162
O 0.619 0.228 0.978
O 0.683 0.392 0.544
O 0.886 0.949 0.651
O 0.225 0.515 0.076
O 0.031 0.304 0.854
O 0.334 0.686 0.639
O 0.244 0.511 0.401
Mn has 4 or 5 O at 1.87–2.36 Å; Sn has 5 or 6 O at 1.96–2.33 Å; S–O contacts of 1.46–1.49 Å.
